# Thermodynamic integration for F2-1: YScAl16Hg2O28

Its self-consistent runs, the preliminary ones and those for corrections included. Energies and band edges depend on the cutoff and k-points, and different programs and functionals share no zero
| Program | Functional | Cutoff (eV) | Cell | Å³/atom | k-points | Energy (eV) | Pressure (GPa) | Largest force (eV/Å) |
| --- | --- | --- | --- | --- | --- | --- | --- | --- |
| VASP | r2scan+rvv10 | 600 | Y1Hg2Sc1Al16O28 | 10.428 | 14 | −550.64911 | −0.014 | 0.0222 |
| VASP | r2scan+rvv10 | 600 | Y2Hg4Sc2Al32O56 | 13.065 | 6 | −1054.07559 | −2.792 | 7.1682 |
| VASP | r2scan+rvv10 | 600 | Y2Hg4Sc2Al32O56 | 11.440 | 4 | −1059.20153 | −1.032 | 9.7972 |
| VASP | r2scan+rvv10 | 600 | Y1Hg2Sc1Al16O28 | 13.400 | 6 | −512.43204 | 3.319 | 13.9494 |
| VASP | r2scan+rvv10 | 600 | Y2Hg4Sc2Al32O56 | 10.580 | 4 | −1093.70619 | −0.731 | 5.3101 |
| VASP | r2scan+rvv10 | 600 | Y2Hg4Sc2Al32O56 | 15.258 | 6 | −1001.47316 | −7.227 | 7.7678 |
| VASP | r2scan+rvv10 | 600 | Y2Hg4Sc2Al32O56 | 13.414 | 4 | −1033.56403 | −5.184 | 8.0060 |
| VASP | r2scan+rvv10 | 600 | Y1Hg2Sc1Al16O28 | 11.605 | 6 | −536.14891 | −4.504 | 5.9699 |
| VASP | r2scan+rvv10 | 600 | Y2Hg4Sc2Al32O56 | 10.963 | 4 | −1078.22199 | −1.899 | 6.3804 |
| VASP | r2scan+rvv10 | 600 | Y2Hg4Sc2Al32O56 | 14.445 | 6 | −1032.99413 | −6.297 | 10.1705 |
| VASP | r2scan+rvv10 | 600 | Y2Hg4Sc2Al32O56 | 11.182 | 4 | −1079.14630 | −6.665 | 5.5526 |
| VASP | r2scan+rvv10 | 600 | Y1Hg2Sc1Al16O28 | 10.655 | 6 | −545.65353 | −1.439 | 3.8178 |
| VASP | r2scan+rvv10 | 600 | Y2Hg4Sc2Al32O56 | 10.667 | 4 | −1083.17087 | −0.667 | 6.6572 |
| VASP | r2scan+rvv10 | 600 | Y2Hg4Sc2Al32O56 | 14.030 | 6 | −1003.04674 | −5.344 | 15.8583 |
